# A comparison of methods: K12Mg4Zn3Sn5F36

The nominal charges in K12Mg4Zn3Sn5F36 are K +1, Mg +2, Zn +2, Sn +2 and F -1.

VASP's OUTCAR for polymorph F1, relaxed in r2SCAN+D3(BJ)
  FREE ENERGIE OF THE ION-ELECTRON SYSTEM (eV)
  ---------------------------------------------------
  free  energy   TOTEN  =      -564.30900360 eV
  energy  without entropy=     -564.30900360  energy(sigma->0) =     -564.30900360
 Edisp (eV)   -4.22877
  in kB      -2.61790    -2.49088    -2.59514     0.00741     0.06029     0.04535
  external pressure =       -2.57 kB  Pullay stress =        0.00 kB
 VOLUME and BASIS-vectors are now :
 -----------------------------------------------------------------------------
  energy-cutoff  :      600.00
  volume of cell :      924.15
      direct lattice vectors                 reciprocal lattice vectors
     8.010558515  0.004424163 -0.000736701     0.124833209 -0.002064970 -0.034494456
     0.134063467  8.070264035  0.002050283    -0.000069248  0.123915072 -0.008811769
     3.966990599  1.018774754 14.295295036     0.000006443 -0.000017879  0.069952572
  length of vectors
     8.010559770  8.071377752 14.870453139     0.129527841  0.124228005  0.069952575

VASP's OUTCAR for polymorph F1, relaxed in r2SCAN+D4
  FREE ENERGIE OF THE ION-ELECTRON SYSTEM (eV)
  ---------------------------------------------------
  free  energy   TOTEN  =      -562.48927342 eV
  energy  without entropy=     -562.48927342  energy(sigma->0) =     -562.48927342
  Edisp (eV):   -2.38331
  in kB      -2.01313    -1.90945    -1.99653    -0.00097     0.03728     0.04846
  external pressure =       -1.97 kB  Pullay stress =        0.00 kB
 VOLUME and BASIS-vectors are now :
 -----------------------------------------------------------------------------
  energy-cutoff  :      600.00
  volume of cell :      932.00
      direct lattice vectors                 reciprocal lattice vectors
     8.027622453  0.004775380 -0.004708835     0.124551010 -0.002074488 -0.034281470
     0.134693237  8.085746680  0.000069803    -0.000078700  0.123675803 -0.008743680
     3.968404989  1.017498659 14.356387417     0.000040853 -0.000001282  0.069644205
  length of vectors
     8.027625254  8.086868470 14.929480947     0.129199368  0.123984524  0.069644217

VASP's OUTCAR for polymorph F2, relaxed in r2SCAN+D3(BJ)
  FREE ENERGIE OF THE ION-ELECTRON SYSTEM (eV)
  ---------------------------------------------------
  free  energy   TOTEN  =      -564.31978520 eV
  energy  without entropy=     -564.31978520  energy(sigma->0) =     -564.31978520
 Edisp (eV)   -4.28835
  in kB      -2.55355    -2.77035    -2.68226    -0.05014     0.02609    -0.02015
  external pressure =       -2.67 kB  Pullay stress =        0.00 kB
 VOLUME and BASIS-vectors are now :
 -----------------------------------------------------------------------------
  energy-cutoff  :      600.00
  volume of cell :      909.09
      direct lattice vectors                 reciprocal lattice vectors
     8.110772754  0.000513752 -0.001831027     0.123293468 -0.055668027 -0.012725078
     4.054658558  8.981766630 -0.006625526    -0.000009725  0.111332326 -0.011842246
     1.887225050  1.327450613 12.478191480     0.000018087  0.000050945  0.080131663
  length of vectors
     8.110772977  9.854564004 12.689720490     0.135875443  0.111960376  0.080131682

VASP's OUTCAR for polymorph F2, relaxed in r2SCAN+D4
  FREE ENERGIE OF THE ION-ELECTRON SYSTEM (eV)
  ---------------------------------------------------
  free  energy   TOTEN  =      -562.47497219 eV
  energy  without entropy=     -562.47497219  energy(sigma->0) =     -562.47497219
  Edisp (eV):   -2.41625
  in kB      -2.95411    -3.08203    -3.00472    -0.05133     0.01056    -0.00535
  external pressure =       -3.01 kB  Pullay stress =        0.00 kB
 VOLUME and BASIS-vectors are now :
 -----------------------------------------------------------------------------
  energy-cutoff  :      600.00
  volume of cell :      917.24
      direct lattice vectors                 reciprocal lattice vectors
     8.131331836  0.000398587 -0.000459660     0.122983086 -0.055510956 -0.012719583
     4.064807396  9.007527770 -0.008956214    -0.000006107  0.111009312 -0.011763640
     1.894105517  1.327070198 12.522109113     0.000004510  0.000077360  0.079849871
  length of vectors
     8.131331858  9.882221203 12.733890516     0.135528939  0.111630868  0.079849908

VASP's OUTCAR for polymorph F2, relaxed in r2SCAN+rVV10
  FREE ENERGIE OF THE ION-ELECTRON SYSTEM (eV)
  ---------------------------------------------------
  free  energy   TOTEN  =      -543.87162649 eV
  energy  without entropy=     -543.87162649  energy(sigma->0) =     -543.87162649
  in kB      -2.08646    -2.18877    -2.19839     0.04560    -0.07551    -0.04838
  external pressure =       -2.16 kB  Pullay stress =        0.00 kB
 VOLUME and BASIS-vectors are now :
 -----------------------------------------------------------------------------
  energy-cutoff  :      600.00
  volume of cell :      904.02
      direct lattice vectors                 reciprocal lattice vectors
     8.099630567  0.000283349 -0.008209149     0.123451217 -0.055747663 -0.012978519
     4.048226208  8.961461046  0.013710814    -0.000015778  0.111613997 -0.011714646
     1.899940091  1.307572670 12.455642443     0.000081380 -0.000159603  0.080289241
  length of vectors
     8.099634732  9.833417895 12.667381234     0.136075152  0.112227080  0.080289441

VASP's OUTCAR for polymorph S73, relaxed in r2SCAN+D3(BJ)
  FREE ENERGIE OF THE ION-ELECTRON SYSTEM (eV)
  ---------------------------------------------------
  free  energy   TOTEN  =      -564.30184802 eV
  energy  without entropy=     -564.30184802  energy(sigma->0) =     -564.30184802
 Edisp (eV)   -4.39325
  in kB      -2.23626    -2.21575    -2.25520     0.00003     0.01301     0.02708
  external pressure =       -2.24 kB  Pullay stress =        0.00 kB
 VOLUME and BASIS-vectors are now :
 -----------------------------------------------------------------------------
  energy-cutoff  :      600.00
  volume of cell :      883.23
      direct lattice vectors                 reciprocal lattice vectors
     9.030896674  0.001878054  0.000882030     0.110737848 -0.025144715 -0.016820644
     2.044785770  9.004282727  0.001489575    -0.000020923  0.111066698 -0.022264705
     2.144518746  2.177943894 10.862581004    -0.000008989 -0.000013189  0.092063571
  length of vectors
     9.030896912  9.233539868 11.284416968     0.114795739  0.113276339  0.092063573

VASP's OUTCAR for polymorph S73, relaxed in r2SCAN+D4
  FREE ENERGIE OF THE ION-ELECTRON SYSTEM (eV)
  ---------------------------------------------------
  free  energy   TOTEN  =      -562.41453331 eV
  energy  without entropy=     -562.41453331  energy(sigma->0) =     -562.41453331
  Edisp (eV):   -2.47634
  in kB      -3.32637    -3.33333    -3.36339     0.00311     0.01972     0.05346
  external pressure =       -3.34 kB  Pullay stress =        0.00 kB
 VOLUME and BASIS-vectors are now :
 -----------------------------------------------------------------------------
  energy-cutoff  :      600.00
  volume of cell :      890.84
      direct lattice vectors                 reciprocal lattice vectors
     9.058843294  0.003461772  0.002456552     0.110403511 -0.025100716 -0.016778202
     2.052686348  9.025413549  0.004734762    -0.000036320  0.110818169 -0.022229200
     2.153425705  2.186825706 10.898359117    -0.000024870 -0.000042487  0.091770372
  length of vectors
     9.058844288  9.255897222 11.322264808     0.114457369  0.113025684  0.091770385

VASP's OUTCAR for polymorph S73, relaxed in r2SCAN+rVV10
  FREE ENERGIE OF THE ION-ELECTRON SYSTEM (eV)
  ---------------------------------------------------
  free  energy   TOTEN  =      -543.88485634 eV
  energy  without entropy=     -543.88485634  energy(sigma->0) =     -543.88485634
  in kB      -2.13836    -2.17286    -2.21319     0.02194    -0.04743    -0.00320
  external pressure =       -2.17 kB  Pullay stress =        0.00 kB
 VOLUME and BASIS-vectors are now :
 -----------------------------------------------------------------------------
  energy-cutoff  :      600.00
  volume of cell :      879.36
      direct lattice vectors                 reciprocal lattice vectors
     9.018216238 -0.000800911 -0.028986656     0.110829295 -0.025199457 -0.017155215
     2.040799962  8.989307480 -0.020125081    -0.000062275  0.111207157 -0.022447574
     2.175045165  2.188646888 10.836705487     0.000296337  0.000139120  0.092191392
  length of vectors
     9.018262859  9.218075638 11.267439038     0.114945407  0.113450118  0.092191974

VASP's OUTCAR for polymorph F3, relaxed in r2SCAN+D3(BJ)
  FREE ENERGIE OF THE ION-ELECTRON SYSTEM (eV)
  ---------------------------------------------------
  free  energy   TOTEN  =      -564.29847670 eV
  energy  without entropy=     -564.29847670  energy(sigma->0) =     -564.29847670
 Edisp (eV)   -4.25987
  in kB      -2.13510    -2.19141    -2.15445    -0.02556    -0.08216    -0.00539
  external pressure =       -2.16 kB  Pullay stress =        0.00 kB
 VOLUME and BASIS-vectors are now :
 -----------------------------------------------------------------------------
  energy-cutoff  :      600.00
  volume of cell :      916.28
      direct lattice vectors                 reciprocal lattice vectors
     8.040531216 -0.001084782 -0.002351367     0.124361417 -0.000332992 -0.028827254
     0.020028543  8.098240459 -0.007141638     0.000007202  0.123455089 -0.032325940
     3.270786435  3.683347562 14.067697984     0.000020790  0.000062618  0.071063607
  length of vectors
     8.040531633  8.098268376 14.905207806     0.127659248  0.127617105  0.071063637

VASP's OUTCAR for polymorph F3, relaxed in r2SCAN+D4
  FREE ENERGIE OF THE ION-ELECTRON SYSTEM (eV)
  ---------------------------------------------------
  free  energy   TOTEN  =      -562.46272618 eV
  energy  without entropy=     -562.46272618  energy(sigma->0) =     -562.46272618
  Edisp (eV):   -2.39125
  in kB      -2.28953    -2.38900    -2.28036    -0.03103    -0.07029     0.00046
  external pressure =       -2.32 kB  Pullay stress =        0.00 kB
 VOLUME and BASIS-vectors are now :
 -----------------------------------------------------------------------------
  energy-cutoff  :      600.00
  volume of cell :      925.93
      direct lattice vectors                 reciprocal lattice vectors
     8.060037649 -0.001257896 -0.001717710     0.124062736 -0.000344533 -0.028666255
     0.019905304  8.115278981 -0.011388944     0.000012389  0.123179315 -0.032070386
     3.279759647  3.683691063 14.149975533     0.000015070  0.000099102  0.070642208
  length of vectors
     8.060037930  8.115311384 14.984932792     0.127331989  0.127285716  0.070642279

VASP's OUTCAR for polymorph S60, relaxed in r2SCAN+D3(BJ)
  FREE ENERGIE OF THE ION-ELECTRON SYSTEM (eV)
  ---------------------------------------------------
  free  energy   TOTEN  =      -564.10905414 eV
  energy  without entropy=     -564.10905414  energy(sigma->0) =     -564.10905414
 Edisp (eV)   -4.16307
  in kB      -2.10910    -2.04590    -2.08566     0.01505    -0.01978    -0.03712
  external pressure =       -2.08 kB  Pullay stress =        0.00 kB
 VOLUME and BASIS-vectors are now :
 -----------------------------------------------------------------------------
  energy-cutoff  :      600.00
  volume of cell :      942.63
      direct lattice vectors                 reciprocal lattice vectors
     7.968868074  0.000653238 -0.002871752     0.125476247 -0.000534934 -0.033670495
     0.034124982  8.012990860 -0.000135011    -0.000010868  0.124797363 -0.001771326
     3.961804375  0.209852773 14.760700384     0.000024412  0.000001037  0.067740896
  length of vectors
     7.968868618  8.013063525 15.284574182     0.129916423  0.124809934  0.067740900

VASP's OUTCAR for polymorph S60, relaxed in r2SCAN+D4
  FREE ENERGIE OF THE ION-ELECTRON SYSTEM (eV)
  ---------------------------------------------------
  free  energy   TOTEN  =      -562.32650776 eV
  energy  without entropy=     -562.32650776  energy(sigma->0) =     -562.32650776
  Edisp (eV):   -2.35097
  in kB      -2.13007    -2.02946    -2.03903     0.03229    -0.00416    -0.05108
  external pressure =       -2.07 kB  Pullay stress =        0.00 kB
 VOLUME and BASIS-vectors are now :
 -----------------------------------------------------------------------------
  energy-cutoff  :      600.00
  volume of cell :      951.74
      direct lattice vectors                 reciprocal lattice vectors
     7.984687982 -0.001404389 -0.004521951     0.125220661 -0.000504640 -0.033478048
     0.032123637  8.034365172 -0.000953414     0.000020900  0.124465050 -0.001750021
     3.966576885  0.207896270 14.833375720     0.000038175  0.000007846  0.067405219
  length of vectors
     7.984689386  8.034429448 15.355975654     0.129619629  0.124477354  0.067405231

VASP's OUTCAR for polymorph S60, relaxed in r2SCAN+rVV10
  FREE ENERGIE OF THE ION-ELECTRON SYSTEM (eV)
  ---------------------------------------------------
  free  energy   TOTEN  =      -543.62505640 eV
  energy  without entropy=     -543.62505640  energy(sigma->0) =     -543.62505640
  in kB      -1.77884    -1.90477    -1.72951     0.03637     0.05815    -0.01176
  external pressure =       -1.80 kB  Pullay stress =        0.00 kB
 VOLUME and BASIS-vectors are now :
 -----------------------------------------------------------------------------
  energy-cutoff  :      600.00
  volume of cell :      936.39
      direct lattice vectors                 reciprocal lattice vectors
     7.959820548 -0.000886221  0.007375416     0.125662158 -0.000585172 -0.033725974
     0.034331185  7.999117134 -0.010873686     0.000015726  0.125011078 -0.001950367
     3.948988599  0.228999890 14.709862089    -0.000062994  0.000092703  0.067997071
  length of vectors
     7.959824015  7.999198197 15.232432327     0.130110575  0.125026292  0.067997163

VASP's OUTCAR for polymorph S57, relaxed in r2SCAN+D3(BJ)
  FREE ENERGIE OF THE ION-ELECTRON SYSTEM (eV)
  ---------------------------------------------------
  free  energy   TOTEN  =      -564.39083153 eV
  energy  without entropy=     -564.39083153  energy(sigma->0) =     -564.39083153
 Edisp (eV)   -4.42861
  in kB      -2.59089    -2.63464    -2.61639     0.02041     0.00178    -0.00605
  external pressure =       -2.61 kB  Pullay stress =        0.00 kB
 VOLUME and BASIS-vectors are now :
 -----------------------------------------------------------------------------
  energy-cutoff  :      600.00
  volume of cell :      875.72
      direct lattice vectors                 reciprocal lattice vectors
     7.079266233  0.001449623  0.005720824     0.141277340 -0.043872811 -0.013337448
     3.335983901 10.742367057  0.000082078     0.000001926  0.093088953 -0.025971836
     2.085113234  3.213198349 11.516986782    -0.000070177  0.000021129  0.086835077
  length of vectors
     7.079268693 11.248432717 12.137270095     0.148532817  0.096644138  0.086835108

VASP's OUTCAR for polymorph S57, relaxed in r2SCAN+D4
  FREE ENERGIE OF THE ION-ELECTRON SYSTEM (eV)
  ---------------------------------------------------
  free  energy   TOTEN  =      -562.48171137 eV
  energy  without entropy=     -562.48171137  energy(sigma->0) =     -562.48171137
  Edisp (eV):   -2.49277
  in kB      -2.56815    -2.37174    -2.38372     0.02953    -0.01738     0.00582
  external pressure =       -2.44 kB  Pullay stress =        0.00 kB
 VOLUME and BASIS-vectors are now :
 -----------------------------------------------------------------------------
  energy-cutoff  :      600.00
  volume of cell :      883.30
      direct lattice vectors                 reciprocal lattice vectors
     7.101330507  0.000692747  0.010981551     0.140843705 -0.043732738 -0.013422660
     3.345225652 10.773836654 -0.001147632     0.000030958  0.092805077 -0.025873812
     2.099804115  3.218526345 11.546833364    -0.000133946  0.000050816  0.086614025
  length of vectors
     7.101339032 11.281227426 12.169529567     0.148086695  0.096344369  0.086614143

VASP's OUTCAR for polymorph S57, relaxed in r2SCAN+rVV10
  FREE ENERGIE OF THE ION-ELECTRON SYSTEM (eV)
  ---------------------------------------------------
  free  energy   TOTEN  =      -543.99005428 eV
  energy  without entropy=     -543.99005428  energy(sigma->0) =     -543.99005428
  in kB      -1.91933    -2.09114    -2.12976     0.06325    -0.06237     0.04020
  external pressure =       -2.05 kB  Pullay stress =        0.00 kB
 VOLUME and BASIS-vectors are now :
 -----------------------------------------------------------------------------
  energy-cutoff  :      600.00
  volume of cell :      870.42
      direct lattice vectors                 reciprocal lattice vectors
     7.061609564 -0.014444874 -0.015091212     0.141491404 -0.044229100 -0.013522291
     3.347387826 10.711506798 -0.009887410     0.000135150  0.093291262 -0.026055243
     2.101106324  3.207277350 11.494612125     0.000185880  0.000022179  0.086957115
  length of vectors
     7.061640464 11.222365210 12.117234986     0.148858600  0.096861517  0.086957317

VASP's OUTCAR for polymorph S37, relaxed in r2SCAN+D3(BJ)
  FREE ENERGIE OF THE ION-ELECTRON SYSTEM (eV)
  ---------------------------------------------------
  free  energy   TOTEN  =      -564.23979558 eV
  energy  without entropy=     -564.23979558  energy(sigma->0) =     -564.23979558
 Edisp (eV)   -4.22164
  in kB      -1.98227    -1.95039    -1.91426     0.00031     0.01488    -0.00331
  external pressure =       -1.95 kB  Pullay stress =        0.00 kB
 VOLUME and BASIS-vectors are now :
 -----------------------------------------------------------------------------
  energy-cutoff  :      600.00
  volume of cell :      925.48
      direct lattice vectors                 reciprocal lattice vectors
     8.044845807  0.000173883  0.001954469     0.124301880  0.001681028  0.005243724
    -0.109205471  8.068373871  0.002151866    -0.000010986  0.123931444  0.034192614
    -0.548240074 -3.933540758 14.256978619    -0.000017039 -0.000018936  0.070135209
  length of vectors
     8.044846047  8.069113173 14.799822614     0.124423792  0.128561805  0.070135214

VASP's OUTCAR for polymorph S37, relaxed in r2SCAN+D4
  FREE ENERGIE OF THE ION-ELECTRON SYSTEM (eV)
  ---------------------------------------------------
  free  energy   TOTEN  =      -562.42813712 eV
  energy  without entropy=     -562.42813712  energy(sigma->0) =     -562.42813712
  Edisp (eV):   -2.37444
  in kB      -3.03740    -3.01799    -3.03210    -0.00815     0.00491    -0.00224
  external pressure =       -3.03 kB  Pullay stress =        0.00 kB
 VOLUME and BASIS-vectors are now :
 -----------------------------------------------------------------------------
  energy-cutoff  :      600.00
  volume of cell :      936.71
      direct lattice vectors                 reciprocal lattice vectors
     8.067646221 -0.000876867 -0.000050686     0.123952107  0.001688325  0.005240402
    -0.110568961  8.092242119  0.008190588     0.000013640  0.123541033  0.033887251
    -0.552839705 -3.934493142 14.344004626     0.000000430 -0.000070537  0.069696207
  length of vectors
     8.067646269  8.093001612 14.884096772     0.124074321  0.128104383  0.069696242

VASP's OUTCAR for polymorph S37, relaxed in r2SCAN+rVV10
  FREE ENERGIE OF THE ION-ELECTRON SYSTEM (eV)
  ---------------------------------------------------
  free  energy   TOTEN  =      -543.78720320 eV
  energy  without entropy=     -543.78720320  energy(sigma->0) =     -543.78720320
  in kB      -2.83998    -2.84170    -2.85478     0.00018     0.00021    -0.01732
  external pressure =       -2.85 kB  Pullay stress =        0.00 kB
 VOLUME and BASIS-vectors are now :
 -----------------------------------------------------------------------------
  energy-cutoff  :      600.00
  volume of cell :      923.02
      direct lattice vectors                 reciprocal lattice vectors
     8.041119439  0.001010149 -0.020281694     0.124373101  0.001713288  0.004964610
    -0.110385144  8.062076607 -0.016863175     0.000070194  0.124109623  0.034011147
    -0.514937217 -3.904105720 14.247482712     0.000177132  0.000149334  0.070235160
  length of vectors
     8.041145080  8.062849897 14.781676679     0.124483939  0.128685514  0.070235542

VASP's OUTCAR for polymorph S103, relaxed in r2SCAN+D3(BJ)
  FREE ENERGIE OF THE ION-ELECTRON SYSTEM (eV)
  ---------------------------------------------------
  free  energy   TOTEN  =      -564.37249793 eV
  energy  without entropy=     -564.37249793  energy(sigma->0) =     -564.37249793
 Edisp (eV)   -4.49279
  in kB      -2.09064    -2.13812    -2.18822     0.01786     0.01621    -0.01229
  external pressure =       -2.14 kB  Pullay stress =        0.00 kB
 VOLUME and BASIS-vectors are now :
 -----------------------------------------------------------------------------
  energy-cutoff  :      600.00
  volume of cell :      863.26
      direct lattice vectors                 reciprocal lattice vectors
     7.080107079 -0.001216009  0.002314047     0.141236914 -0.044982937 -0.011743445
     3.401061263 10.677026616  0.006078030     0.000025664  0.093667539 -0.029300895
     2.087375009  3.572219004 11.421307523    -0.000028629 -0.000040733  0.087573622
  length of vectors
     7.080107562 11.205630371 12.147598470     0.148691759  0.098143522  0.087573636

VASP's OUTCAR for polymorph S103, relaxed in r2SCAN+D4
  FREE ENERGIE OF THE ION-ELECTRON SYSTEM (eV)
  ---------------------------------------------------
  free  energy   TOTEN  =      -562.43610712 eV
  energy  without entropy=     -562.43610712  energy(sigma->0) =     -562.43610712
  Edisp (eV):   -2.52796
  in kB      -2.35051    -2.16280    -2.20378     0.04620     0.03370     0.00868
  external pressure =       -2.24 kB  Pullay stress =        0.00 kB
 VOLUME and BASIS-vectors are now :
 -----------------------------------------------------------------------------
  energy-cutoff  :      600.00
  volume of cell :      870.91
      direct lattice vectors                 reciprocal lattice vectors
     7.103117822 -0.003076531  0.008074317     0.140777287 -0.044815249 -0.011831943
     3.409312478 10.707598235  0.007613401     0.000073656  0.093388944 -0.029212914
     2.102509402  3.580864865 11.452744851    -0.000099299 -0.000030487  0.087343074
  length of vectors
     7.103123077 11.237265215 12.182302886     0.148211491  0.097851391  0.087343136

VASP's OUTCAR for polymorph S103, relaxed in r2SCAN+rVV10
  FREE ENERGIE OF THE ION-ELECTRON SYSTEM (eV)
  ---------------------------------------------------
  free  energy   TOTEN  =      -543.99486504 eV
  energy  without entropy=     -543.99486504  energy(sigma->0) =     -543.99486504
  in kB      -2.01358    -2.28578    -2.19688     0.01548     0.00618     0.03302
  external pressure =       -2.17 kB  Pullay stress =        0.00 kB
 VOLUME and BASIS-vectors are now :
 -----------------------------------------------------------------------------
  energy-cutoff  :      600.00
  volume of cell :      859.72
      direct lattice vectors                 reciprocal lattice vectors
     7.066160526 -0.017780108 -0.007444268     0.141392785 -0.045423411 -0.011854924
     3.423026454 10.657570430 -0.009444458     0.000204957  0.093738187 -0.029340003
     2.101143539  3.564434758 11.402667252     0.000092478  0.000047985  0.087666739
  length of vectors
     7.066186817 11.193793226 12.130161573     0.148982365  0.098222836  0.087666800

VASP's OUTCAR for KMgF3, relaxed in r2SCAN+D3(BJ)
  FREE ENERGIE OF THE ION-ELECTRON SYSTEM (eV)
  ---------------------------------------------------
  free  energy   TOTEN  =       -40.28772993 eV
  energy  without entropy=      -40.28772993  energy(sigma->0) =      -40.28772993
 Edisp (eV)   -0.40305
  in kB      -2.90163    -2.90163    -2.90163     0.00000    -0.00000     0.00000
  external pressure =       -2.90 kB  Pullay stress =        0.00 kB
 VOLUME and BASIS-vectors are now :
 -----------------------------------------------------------------------------
  energy-cutoff  :      600.00
  volume of cell :       61.86
      direct lattice vectors                 reciprocal lattice vectors
     3.954871000  0.000000000  0.000000000     0.252852748  0.000000000  0.000000000
     0.000000000  3.954871000  0.000000000     0.000000000  0.252852748  0.000000000
     0.000000000  0.000000000  3.954871000     0.000000000  0.000000000  0.252852748
  length of vectors
     3.954871000  3.954871000  3.954871000     0.252852748  0.252852748  0.252852748

VASP's OUTCAR for KMgF3, relaxed in r2SCAN+D4
  FREE ENERGIE OF THE ION-ELECTRON SYSTEM (eV)
  ---------------------------------------------------
  free  energy   TOTEN  =       -40.06440243 eV
  energy  without entropy=      -40.06440243  energy(sigma->0) =      -40.06440243
  Edisp (eV):   -0.17777
  in kB      -2.33378    -2.33378    -2.33378     0.00000     0.00000    -0.00000
  external pressure =       -2.33 kB  Pullay stress =        0.00 kB
 VOLUME and BASIS-vectors are now :
 -----------------------------------------------------------------------------
  energy-cutoff  :      600.00
  volume of cell :       62.28
      direct lattice vectors                 reciprocal lattice vectors
     3.963914715 -0.000000000  0.000000000     0.252275862  0.000000000  0.000000000
     0.000000000  3.963914715  0.000000000     0.000000000  0.252275862 -0.000000000
     0.000000000  0.000000000  3.963914715    -0.000000000  0.000000000  0.252275862
  length of vectors
     3.963914715  3.963914715  3.963914715     0.252275862  0.252275862  0.252275862

VASP's OUTCAR for KSnF3, relaxed in r2SCAN+D3(BJ)
  FREE ENERGIE OF THE ION-ELECTRON SYSTEM (eV)
  ---------------------------------------------------
  free  energy   TOTEN  =      -451.42766017 eV
  energy  without entropy=     -451.42766017  energy(sigma->0) =     -451.42766017
 Edisp (eV)   -2.64940
  in kB      -2.42229    -2.46237    -2.52829     0.03788    -0.10213    -0.03162
  external pressure =       -2.47 kB  Pullay stress =        0.00 kB
 VOLUME and BASIS-vectors are now :
 -----------------------------------------------------------------------------
  energy-cutoff  :      600.00
  volume of cell :      724.87
      direct lattice vectors                 reciprocal lattice vectors
     7.956038373  0.006054345 -0.001690810     0.125710266 -0.036144023 -0.037334258
     2.720808394  9.464040897 -0.000936526    -0.000082326  0.105685893 -0.008947774
     3.094535343  0.817576966  9.628270562     0.000022068  0.000003933  0.103853386
  length of vectors
     7.956040857  9.847378803 10.146338014     0.136026866  0.106064025  0.103853388

VASP's OUTCAR for KSnF3, relaxed in r2SCAN+D4
  FREE ENERGIE OF THE ION-ELECTRON SYSTEM (eV)
  ---------------------------------------------------
  free  energy   TOTEN  =      -450.51334599 eV
  energy  without entropy=     -450.51334599  energy(sigma->0) =     -450.51334599
  Edisp (eV):   -1.71286
  in kB      -2.51391    -2.52705    -2.67633     0.10207    -0.05090    -0.00571
  external pressure =       -2.57 kB  Pullay stress =        0.00 kB
 VOLUME and BASIS-vectors are now :
 -----------------------------------------------------------------------------
  energy-cutoff  :      600.00
  volume of cell :      732.33
      direct lattice vectors                 reciprocal lattice vectors
     7.971269837  0.000617876 -0.007749654     0.125417267 -0.035908130 -0.037073524
     2.719558431  9.500344325 -0.001618832    -0.000016836  0.105262641 -0.008924699
     3.092577744  0.820162918  9.667603535     0.000100533 -0.000011158  0.103407038
  length of vectors
     7.971273628  9.881930124 10.183283479     0.135622015  0.105640306  0.103407087

VASP's OUTCAR for KZnF3, relaxed in r2SCAN+D3(BJ)
  FREE ENERGIE OF THE ION-ELECTRON SYSTEM (eV)
  ---------------------------------------------------
  free  energy   TOTEN  =       -41.21696334 eV
  energy  without entropy=      -41.21696334  energy(sigma->0) =      -41.21696334
 Edisp (eV)   -0.37416
  in kB      -2.12216    -2.12216    -2.12216     0.00000    -0.00000     0.00000
  external pressure =       -2.12 kB  Pullay stress =        0.00 kB
 VOLUME and BASIS-vectors are now :
 -----------------------------------------------------------------------------
  energy-cutoff  :      600.00
  volume of cell :       65.66
      direct lattice vectors                 reciprocal lattice vectors
     4.034238448  0.000000000  0.000000000     0.247878258  0.000000000  0.000000000
     0.000000000  4.034238448  0.000000000     0.000000000  0.247878258  0.000000000
     0.000000000  0.000000000  4.034238448     0.000000000  0.000000000  0.247878258
  length of vectors
     4.034238448  4.034238448  4.034238448     0.247878258  0.247878258  0.247878258

VASP's OUTCAR for KZnF3, relaxed in r2SCAN+D4
  FREE ENERGIE OF THE ION-ELECTRON SYSTEM (eV)
  ---------------------------------------------------
  free  energy   TOTEN  =       -41.06672988 eV
  energy  without entropy=      -41.06672988  energy(sigma->0) =      -41.06672988
  Edisp (eV):   -0.22267
  in kB      -1.81608    -1.81608    -1.81608    -0.00000     0.00000    -0.00000
  external pressure =       -1.82 kB  Pullay stress =        0.00 kB
 VOLUME and BASIS-vectors are now :
 -----------------------------------------------------------------------------
  energy-cutoff  :      600.00
  volume of cell :       65.95
      direct lattice vectors                 reciprocal lattice vectors
     4.040123016 -0.000000000  0.000000000     0.247517216  0.000000000  0.000000000
     0.000000000  4.040123016  0.000000000     0.000000000  0.247517216 -0.000000000
     0.000000000  0.000000000  4.040123016    -0.000000000  0.000000000  0.247517216
  length of vectors
     4.040123016  4.040123016  4.040123016     0.247517216  0.247517216  0.247517216
